# Phonons of Xe in DFT: AlAsXeO5

Calculated with VASP (r²SCAN+rVV10) and phonopy.

## The displacements

| Run | Atom | Displacement (Å) | Energy above the undisplaced cell (meV) | Restoring force over displacement (eV/Å²) | Electronic steps |
| --- | --- | --- | --- | --- | --- |
| 1 | Xe 1 | 0.0115 0.0115 0.0115 | 0.12 | 0.573 | 9 |
| 2 | Xe 1 | −0.0115 −0.0115 −0.0115 | 0.12 | 0.572 | 9 |

## The run that the report quotes

```
DAV:   3    -0.374686991066E+03   -0.60839E-03   -0.19540E-02   176   0.391E-01    0.857E-02
DAV:   4    -0.374686851898E+03    0.13917E-03   -0.98436E-04   192   0.809E-02    0.700E-02
DAV:   5    -0.374686926683E+03   -0.74785E-04   -0.53055E-05   192   0.304E-02    0.118E-02
DAV:   6    -0.374686926097E+03    0.58536E-06   -0.64262E-07   128   0.304E-03    0.640E-03
DAV:   7    -0.374686919986E+03    0.61116E-05   -0.71496E-07   128   0.440E-03    0.453E-04
DAV:   8    -0.374686919376E+03    0.60946E-06   -0.66624E-08   128   0.130E-03    0.227E-04
DAV:   9    -0.374686919840E+03   -0.46405E-06   -0.93567E-09   128   0.411E-04
   1 F= -.37468692E+03 E0= -.37468692E+03  d E =-.808572E-15
```

```
  FREE ENERGIE OF THE ION-ELECTRON SYSTEM (eV)
  ---------------------------------------------------
  free  energy   TOTEN  =      -374.68691984 eV

  energy  without entropy=     -374.68691984  energy(sigma->0) =     -374.68691984
 POSITION                                       TOTAL-FORCE (eV/Angst)
 -----------------------------------------------------------------------------------
      3.07692      3.07692      3.07692        -0.006620     -0.006620     -0.006620
      3.06538      6.13075      6.13075         0.000057      0.001609      0.001609
     -3.06538      3.06538      3.06538        -0.000040      0.000088      0.000088
     -3.06538      6.13075      6.13075         0.000095      0.001518      0.001518
      6.13075      3.06538      6.13075         0.001609      0.000057      0.001609
      0.00000      0.00000      3.06538         0.001518      0.001518      0.000095
      0.00000      3.06538      6.13075        -0.000009      0.000077     -0.000030
      0.00000      6.13075      9.19613        -0.000030     -0.000009      0.000077
      3.06538     -3.06538      3.06538         0.000088     -0.000040      0.000088
      3.06538      0.00000      6.13075         0.000077     -0.000009     -0.000030
      3.06538      3.06538      9.19613         0.000088      0.000088     -0.000040
      3.06538      6.13075     12.26151         0.000077     -0.000030     -0.000009
      6.13075     -3.06538      6.13075         0.001518      0.000095      0.001518
      6.13075      0.00000      9.19613        -0.000009     -0.000030      0.000077
      6.13075      3.06538     12.26151        -0.000030      0.000077     -0.000009
      0.00000      0.00000      9.19613         0.001609      0.001609      0.000057
 -----------------------------------------------------------------------------------
    total drift:                               -0.000911     -0.000911     -0.000911
```

## Frequencies at the wave vectors that the supercell holds, in THz

(−0.250, −0.250, 0.500): 0.72 0.98 1.19

(0.000, 0.500, 0.500): 0.97 0.97 1.36

These are from the first runs. With the real-space grid's spacing cut from 0.066 to 0.039 Å, the lowest goes from 0.72 to 0.66 THz.

Further known sources of error: the cutoff or the Fourier grid; the mesh of k-points or wave vectors.
